# The study of a defect for S1: Dy5Al2N3F12

Its self-consistent runs, the preliminary ones and those for corrections included. Energies and band edges depend on the cutoff and k-points, and different programs and functionals share no zero. A gap that is reported also takes in k-points off these meshes
| Program | Functional | Cutoff (eV) | Cell | Å³/atom | k-points | Energy (eV) | Band edges on its mesh (eV) | Pressure (GPa) | Largest force (eV/Å) |
| --- | --- | --- | --- | --- | --- | --- | --- | --- | --- |
| VASP | r2scan (4f in the core) | 600 | Dy10Al4N6F24 | 13.227 | 13 | −636.02704 |  | 1.111 | 0.0651 |
| VASP | r2scan (4f in the core) | 600 | Dy10Al4N6F24 | 13.227 | 43 | −636.02707 |  | 1.110 | 0.0651 |
| VASP | r2scan (4f in the core) | 600 | Dy10Al4N6F24 | 13.227 | 43 | −636.02706 |  | 1.121 | 0.0666 |
| Our DFT code | hse06 (4f in the core) | 500 | Dy10Al4N6F24 | 13.227 | 6 | −85227.04589 | 7.0822 12.3068 |  |  |
| VASP | r2scan (4f in the core) | 600 | Dy10Al4N6F24 | 13.227 | 22 | −636.02714 |  | 1.110 | 0.0651 |
| VASP | r2scan (4f in the core) | 420 | Dy10Al4N6F24 | 13.227 | 22 | −636.28571 |  | −3.772 | 0.0513 |
| VASP | r2scan+rvv10 (4f in the core) | 420 | Dy10Al4N6F24 | 13.227 | 22 | −626.85145 |  | −4.852 | 0.0507 |
| VASP | hse06 (4f in the core) | 420 | Dy10Al4N6F24 | 13.227 | 2 | −359.86032 |  |  |  |
| Our DFT code | hse06 (4f in the core) | 500 | Dy10Al4N6F24 | 13.227 | 2 | −85226.96401 | 7.0845 12.3140 |  |  |
| Our DFT code | pbesol (4f in the core) | 500 | Dy10Al4N6F24 | 13.227 | 13 | −102484.11970 | 7.5851 11.2711 | 0.004 | 0.2492 |
| Our DFT code | pbesol (4f in the core) | 500 | Dy10Al4N6F24 | 13.227 | 43 | −102484.11965 | 7.5851 11.2711 | 0.004 | 0.2492 |
| Our DFT code | pbesol (4f in the core) | 500 | Dy10Al4N6F24 | 13.227 | 43 | −102484.11965 | 7.5851 11.2711 |  |  |
| Our DFT code | pbesol (4f in the core) | 500 | Dy10Al4N6F24 | 13.227 | 13 | −102484.11970 | 7.5850 11.2711 |  |  |
| VASP | r2scan+rvv10 | 420 | Al1 | 15.904 | 120 | −6.67245 |  | −0.493 | 0.0000 |
| VASP | r2scan+rvv10 | 420 | Ca1 | 43.109 | 56 | −6.74479 |  | −0.135 | 0.0000 |
| VASP | r2scan+rvv10 (4f in the core) | 420 | Dy2 | 31.970 | 95 | −63.45325 |  | −0.460 | 0.0000 |
| VASP | r2scan+rvv10 | 420 | N2 | 764.940 | 1 | −17.72354 |  | 0.018 | 2.9433 |
| VASP | r2scan+rvv10 (spin) | 500 | Al2N2 | 10.408 | 21 | −38.05245 |  |  | 0.0016 |
| VASP | r2scan+rvv10 | 600 | Al2N2 | 10.348 | 15 | −38.04971 |  | 0.057 | 0.0006 |
| VASP | r2scan+rvv10 | 600 | Al2N2 | 10.348 | 56 | −38.05494 |  | 0.065 | 0.0033 |
| VASP | r2scan+rvv10 (spin) | 500 | Ca1F2 | 13.533 | 10 | −30.16720 |  |  | 0.0000 |
| VASP | r2scan+rvv10 | 600 | Ca1F2 | 13.219 | 8 | −30.17696 |  | 0.033 | 0.0000 |
| VASP | r2scan+rvv10 | 600 | Ca1F2 | 13.219 | 29 | −30.17706 |  | 0.017 | 0.0000 |
